# Thermoelectric transport: BeXe5Cl12, polymorph S17

The nominal charges in BeXe5Cl12 are Be +2, Xe +2 and Cl -1.

Seebeck coefficient from the bands alone at 300 K, by net doping, for S17 with a gap of 6.39 eV, in μV/K (VASP, r²SCAN without spin–orbit coupling; BoltzTraP2; ± is the largest change with a tenth of the k-points left out)
| State | Carriers | 10¹⁸ per cm³ | 10¹⁹ | 10²⁰ | 10¹⁹, with the rate following the density of states |
| --- | --- | --- | --- | --- | --- |
| S17 | holes (too heavy for band transport) | +625 | +427 ± 2 | +231 | +402 |

Flat bands
The electrons of S17 have a mass over 30, so a band's Seebeck coefficient doesn't apply to them.

No power factor or zT
Neither is given for holes and electrons, since their scattering wasn't calculated.
